# A search under pressure: La4Pr3Mo4O24

DFT here is VASP in r²SCAN+rVV10.

Pr2MoO6 at 5 GPa, as DFT relaxed it:
P-3; a 8.684, b 8.684, c 5.110, α 90.0, β 90.0, γ 120.0
Pr 6g 0.714 0.624 0.252
Mo 1b 0.000 0.000 0.500
Mo 2d 0.667 0.333 0.750
O 6g 0.843 0.797 0.710
O 6g 0.492 0.647 0.012
O 6g 0.485 0.640 0.490
Pr has 9 O at 2.38–2.70 Å; Mo has 6 O at 1.90–1.93 Å.

VASP's OSZICAR for Pr2MoO6 at 5 GPa, and the stress from its OUTCAR, to which the script adds a correction for the finite basis (the Pulay stress):
       N       E                     dE             d eps       ncg     rms          rms(c)
DAV:   1    -0.453428778618E+03   -0.45343E+03   -0.13573E-04  8720   0.309E-02    0.569E-02
DAV:   2    -0.453428779329E+03   -0.71034E-06   -0.57394E-06  6476   0.120E-02    0.487E-02
DAV:   3    -0.453428780516E+03   -0.11877E-05   -0.19556E-06  6032   0.790E-03    0.447E-02
DAV:   4    -0.453428784695E+03   -0.41791E-05   -0.20251E-05  6536   0.114E-02    0.246E-02
DAV:   5    -0.453428781550E+03    0.31451E-05   -0.36246E-06  5496   0.117E-02
   1 F= -.45342878E+03 E0= -.45342878E+03  d E =-.378466E-20  mag=    12.0000
  in kB      42.96572    42.96572    42.73468     0.34275     0.00000    -0.00000
  external pressure =       42.89 kB  Pullay stress =        0.00 kB

O at 5 GPa, as DFT relaxed it:
R-3m; a 2.917, b 2.917, c 10.128, α 90.0, β 90.0, γ 120.0
O 6c 0.000 0.000 0.060
O–O contacts of 1.21 Å.

VASP's OSZICAR for O at 5 GPa, and the stress from its OUTCAR, to which the script adds a correction for the finite basis (the Pulay stress):
       N       E                     dE             d eps       ncg     rms          rms(c)
DAV:   1     0.987200679805E+02    0.98720E+02   -0.63410E+03 74419   0.770E+02
DAV:   2    -0.966409340762E+01   -0.10838E+03   -0.92382E+02 86576   0.302E+02
DAV:   3    -0.157368484675E+02   -0.60728E+01   -0.59565E+01109020   0.724E+01
DAV:   4    -0.158236078975E+02   -0.86759E-01   -0.86688E-01 96390   0.104E+01
DAV:   5    -0.158254792295E+02   -0.18713E-02   -0.18711E-02106021   0.169E+00
DAV:   6    -0.158255303091E+02   -0.51080E-04   -0.51077E-04 99192   0.276E-01    0.593E+00
DAV:   7    -0.114490489684E+02    0.43765E+01   -0.71984E-01 95950   0.126E+01    0.424E+00
DAV:   8    -0.115433370072E+02   -0.94288E-01   -0.25575E-01114692   0.529E+00    0.212E+00
DAV:   9    -0.115111727403E+02    0.32164E-01   -0.12010E-01110335   0.345E+00    0.102E+00
DAV:  10    -0.115325972820E+02   -0.21425E-01   -0.29464E-02 98978   0.204E+00    0.332E-01
DAV:  11    -0.115333307357E+02   -0.73345E-03   -0.23275E-03104002   0.533E-01    0.127E-01
DAV:  12    -0.115333677896E+02   -0.37054E-04   -0.29863E-04 96915   0.224E-01    0.709E-02
DAV:  13    -0.115334906230E+02   -0.12283E-03   -0.12261E-04 89394   0.114E-01    0.131E-02
DAV:  14    -0.115334929552E+02   -0.23322E-05   -0.69843E-06109810   0.234E-02    0.740E-03
DAV:  15    -0.115334932670E+02   -0.31181E-06   -0.51460E-06104172   0.241E-02
   1 F= -.11533493E+02 E0= -.11533493E+02  d E =-.250843E-17  mag=     2.0001
  in kB      44.89602    44.89602    44.74874    -0.00000     0.00000     0.00000
  external pressure =       44.85 kB  Pullay stress =        0.00 kB

La2Mo2O9 at 5 GPa, as DFT relaxed it:
P-1; a 5.165, b 7.010, c 10.111, α 70.0, β 76.4, γ 69.1
La 2i 0.131 0.481 0.803
La 2i 0.894 0.108 0.680
Mo 2i 0.376 0.815 0.930
Mo 2i 0.553 0.741 0.557
O 2i 0.722 0.806 0.839
O 2i 0.301 0.804 0.735
O 2i 0.217 0.597 0.991
O 2i 0.255 0.665 0.550
O 2i 0.561 0.212 0.895
O 2i 0.141 0.074 0.883
O 2i 0.732 0.943 0.542
O 2i 0.315 0.258 0.625
O 2i 0.762 0.502 0.667
La has 9 O at 2.41–2.67 Å; Mo has 5 O at 1.76–2.13 Å (uncounted ones from 2.22).

VASP's OSZICAR for La2Mo2O9 at 5 GPa, and the stress from its OUTCAR, to which the script adds a correction for the finite basis (the Pulay stress):
       N       E                     dE             d eps       ncg     rms          rms(c)
DAV:   1    -0.403636553045E+03   -0.40364E+03   -0.76173E+00 16060   0.219E+01    0.658E+00
DAV:   2    -0.403660313535E+03   -0.23760E-01   -0.82781E-01 16740   0.117E+01    0.630E+00
DAV:   3    -0.403651220498E+03    0.90930E-02   -0.17008E-01 16684   0.582E+00    0.340E+00
DAV:   4    -0.403654320720E+03   -0.31002E-02   -0.98402E-02 16052   0.402E+00    0.160E+00
DAV:   5    -0.403650969166E+03    0.33516E-02   -0.25290E-02 15916   0.286E+00    0.501E-01
DAV:   6    -0.403651520606E+03   -0.55144E-03   -0.11277E-02 16740   0.110E+00    0.582E-01
DAV:   7    -0.403651771106E+03   -0.25050E-03   -0.25951E-03 16364   0.722E-01    0.454E-01
DAV:   8    -0.403651835498E+03   -0.64392E-04   -0.80966E-04 16740   0.349E-01    0.449E-01
DAV:   9    -0.403652289640E+03   -0.45414E-03   -0.23569E-03 16452   0.413E-01    0.184E-01
DAV:  10    -0.403651976767E+03    0.31287E-03   -0.74917E-04 16660   0.450E-01    0.102E-01
DAV:  11    -0.403651942328E+03    0.34439E-04   -0.38846E-04 14940   0.164E-01    0.760E-02
DAV:  12    -0.403651936573E+03    0.57556E-05   -0.15866E-04 13212   0.135E-01    0.480E-02
DAV:  13    -0.403651940100E+03   -0.35274E-05   -0.30814E-05  8932   0.120E-01
   1 F= -.40365194E+03 E0= -.40365194E+03  d E =-.744641E-11
  in kB      46.47669    46.55704    46.55381    -0.07704     0.03741    -0.07787
  external pressure =       46.53 kB  Pullay stress =        0.00 kB

La2MoO6 at 5 GPa, as DFT relaxed it:
P-3; a 8.821, b 8.821, c 5.180, α 90.0, β 90.0, γ 120.0
La 6g 0.377 0.090 0.748
Mo 2d 0.667 0.333 0.246
Mo 1a 0.000 0.000 0.000
O 6g 0.360 0.844 0.988
O 6g 0.647 0.158 0.484
O 6g 0.800 0.955 0.792
La has 9 O at 2.42–2.77 Å; Mo has 6 O at 1.90–1.93 Å.

VASP's OSZICAR for La2MoO6 at 5 GPa, and the stress from its OUTCAR, to which the script adds a correction for the finite basis (the Pulay stress):
       N       E                     dE             d eps       ncg     rms          rms(c)
DAV:   1    -0.448705762668E+03   -0.44871E+03   -0.24082E+01  6572   0.575E+01    0.115E+01
DAV:   2    -0.446291398769E+03    0.24144E+01   -0.10981E+01  7224   0.463E+01    0.644E+00
DAV:   3    -0.446261465499E+03    0.29933E-01   -0.23360E+00  7248   0.204E+01    0.532E+00
DAV:   4    -0.446214635501E+03    0.46830E-01   -0.64701E-01  7272   0.924E+00    0.429E+00
DAV:   5    -0.446150473295E+03    0.64162E-01   -0.91749E-01  6936   0.100E+01    0.133E+00
DAV:   6    -0.446159113367E+03   -0.86401E-02   -0.41495E-01  7208   0.889E+00    0.744E-01
DAV:   7    -0.446157604697E+03    0.15087E-02   -0.83879E-02  7176   0.399E+00    0.633E-01
DAV:   8    -0.446160109549E+03   -0.25049E-02   -0.29921E-02  7280   0.166E+00    0.540E-01
DAV:   9    -0.446160772537E+03   -0.66299E-03   -0.83383E-03  7248   0.116E+00    0.477E-01
DAV:  10    -0.446161116721E+03   -0.34418E-03   -0.41681E-03  7280   0.610E-01    0.290E-01
DAV:  11    -0.446161510343E+03   -0.39362E-03   -0.76365E-03  7280   0.884E-01    0.372E-01
DAV:  12    -0.446161423710E+03    0.86633E-04   -0.26874E-03  6768   0.782E-01    0.211E-01
DAV:  13    -0.446161503750E+03   -0.80039E-04   -0.90385E-04  6776   0.224E-01    0.300E-01
DAV:  14    -0.446161328536E+03    0.17521E-03   -0.23201E-04  5048   0.220E-01    0.184E-01
DAV:  15    -0.446161103562E+03    0.22497E-03   -0.33591E-03  7160   0.439E-01    0.145E-01
DAV:  16    -0.446161161369E+03   -0.57807E-04   -0.10011E-03  6752   0.457E-01    0.103E-01
DAV:  17    -0.446161133840E+03    0.27529E-04   -0.13509E-04  5408   0.133E-01    0.570E-02
DAV:  18    -0.446161133298E+03    0.54217E-06   -0.76332E-05  4832   0.882E-02
   1 F= -.44616113E+03 E0= -.44616113E+03  d E =-.353676E-14
  in kB      46.58398    46.58398    46.15393    -0.00000    -0.00000     0.00000
  external pressure =       46.44 kB  Pullay stress =        0.00 kB
